# A pull to the peak of the stress for S2: MgTiH2N

Its self-consistent runs, the preliminary ones and those for corrections included. Energies and band edges depend on the cutoff and k-points, and different programs and functionals share no zero
| Program | Functional | Cutoff (eV) | Cell | Å³/atom | k-points | Energy (eV) | Pressure (GPa) | Largest force (eV/Å) |
| --- | --- | --- | --- | --- | --- | --- | --- | --- |
| Our DFT code | r2scan+rvv10 | 500 | Mg4Ti4N4H8 | 8.852 | 38 | −19402.38506 | 0.001 | 0.0012 |
| Our DFT code | r2scan+rvv10 | 500 | Mg4Ti4N4H8 | 8.852 | 60 | −19402.38530 | 0.001 | 0.0049 |
| Our DFT code | r2scan+rvv10 | 500 | Mg4Ti4N4H8 | 8.891 | 54 | −19402.38132 | 0.466 | 0.0004 |
| Our DFT code | r2scan+rvv10 | 500 | Mg4Ti4N4H8 | 9.017 | 54 | −19402.37240 | −1.489 | 0.0006 |
| Our DFT code | r2scan+rvv10 | 500 | Mg4Ti4N4H8 | 8.929 | 54 | −19402.38323 | −0.139 | 0.0012 |
| Our DFT code | r2scan+rvv10 | 500 | Mg4Ti4N4H8 | 8.928 | 54 | −19402.38323 | −0.123 | 0.0009 |
| Our DFT code | r2scan+rvv10 | 500 | Mg4Ti4N4H8 | 9.154 | 54 | −19402.35555 | −0.253 | 0.0007 |
| Our DFT code | r2scan+rvv10 | 500 | Mg4Ti4N4H8 | 9.164 | 54 | −19402.35571 | −0.397 | 0.0004 |
| Our DFT code | r2scan+rvv10 | 500 | Mg4Ti4N4H8 | 9.165 | 54 | −19402.35571 | −0.417 | 0.0010 |
| Our DFT code | r2scan+rvv10 | 500 | Mg4Ti4N4H8 | 9.478 | 54 | −19402.28676 | −0.302 | 0.0003 |
| Our DFT code | r2scan+rvv10 | 500 | Mg4Ti4N4H8 | 9.496 | 54 | −19402.28730 | −0.540 | 0.0007 |
| Our DFT code | r2scan+rvv10 | 500 | Mg4Ti4N4H8 | 9.500 | 54 | −19402.28731 | −0.577 | 0.0007 |
| Our DFT code | r2scan+rvv10 | 500 | Mg4Ti4N4H8 | 9.833 | 54 | −19402.21139 | −0.363 | 0.0003 |
| Our DFT code | r2scan+rvv10 | 500 | Mg4Ti4N4H8 | 9.849 | 54 | −19402.21162 | −0.544 | 0.0004 |
| Our DFT code | r2scan+rvv10 | 500 | Mg4Ti4N4H8 | 9.332 | 54 | −19402.32429 | −0.561 | 0.0011 |
| Our DFT code | r2scan+rvv10 | 500 | Mg4Ti4N4H8 | 9.330 | 54 | −19402.32430 | −0.538 | 0.0008 |
| Our DFT code | r2scan+rvv10 | 500 | Mg4Ti4N4H8 | 9.674 | 54 | −19402.24871 | −0.598 | 0.0010 |
| Our DFT code | r2scan+rvv10 | 500 | Mg4Ti4N4H8 | 9.673 | 54 | −19402.24872 | −0.574 | 0.0011 |
| Our DFT code | r2scan+rvv10 | 500 | Mg4Ti4N4H8 | 9.415 | 54 | −19402.30623 | −0.573 | 0.0002 |
| Our DFT code | r2scan+rvv10 | 500 | Mg4Ti4N4H8 | 9.414 | 54 | −19402.30623 | −0.562 | 0.0005 |
